# A search under pressure: SrMnAg2I8

DFT here is VASP in r²SCAN+rVV10.

P1 at 15 GPa, as DFT relaxed it:
P-1; a 6.767, b 9.524, c 10.466, α 115.3, β 93.4, γ 90.9
Sr 2i 0.192 0.558 0.859
Mn 2i 0.763 0.949 0.036
Ag 2i 0.750 0.068 0.359
Ag 2i 0.294 0.444 0.491
I 2i 0.957 0.794 0.175
I 2i 0.947 0.363 0.576
I 2i 0.747 0.954 0.556
I 2i 0.460 0.725 0.709
I 2i 0.475 0.292 0.668
I 2i 0.412 0.873 0.090
I 2i 0.299 0.463 0.102
I 2i 0.031 0.184 0.192
Sr has 10 I at 3.09–3.59 Å; Mn has 5 I at 2.63–2.79 Å; Ag has 5 I at 2.71–3.14 Å; I–I contacts of 2.83–2.87 Å.

VASP's OSZICAR for P1 at 15 GPa, and the stress from its OUTCAR, to which the script adds a correction for the finite basis (the Pulay stress):
       N       E                     dE             d eps       ncg     rms          rms(c)
DAV:   1     0.244068769036E+04    0.24407E+04   -0.13178E+05 17820   0.180E+03
DAV:   2    -0.233412426890E+03   -0.26741E+04   -0.25199E+04 18645   0.715E+02
DAV:   3    -0.594290623364E+03   -0.36088E+03   -0.33694E+03 21630   0.247E+02
DAV:   4    -0.630611485695E+03   -0.36321E+02   -0.34064E+02 19500   0.657E+01
DAV:   5    -0.634881640938E+03   -0.42702E+01   -0.41433E+01 21765   0.241E+01
DAV:   6    -0.635260828511E+03   -0.37919E+00   -0.37220E+00 16185   0.600E+00    0.463E+01
DAV:   7    -0.551550856901E+03    0.83710E+02   -0.16169E+02 19425   0.119E+02    0.489E+01
DAV:   8    -0.543477229353E+03    0.80736E+01   -0.73176E+01 20310   0.154E+02    0.277E+01
DAV:   9    -0.544619891684E+03   -0.11427E+01   -0.77618E+00 21195   0.168E+01    0.216E+01
DAV:  10    -0.545480487718E+03   -0.86060E+00   -0.33513E+00 20340   0.225E+01    0.109E+01
DAV:  11    -0.545355968855E+03    0.12452E+00   -0.20716E+00 20460   0.173E+01    0.649E+00
DAV:  12    -0.545429564182E+03   -0.73595E-01   -0.27456E-01 19275   0.315E+00    0.514E+00
DAV:  13    -0.545472517565E+03   -0.42953E-01   -0.83957E-02 20745   0.291E+00    0.277E+00
DAV:  14    -0.545482017810E+03   -0.95002E-02   -0.63601E-02 21450   0.211E+00    0.953E-01
DAV:  15    -0.545481016089E+03    0.10017E-02   -0.23882E-02 20520   0.149E+00    0.531E-01
DAV:  16    -0.545481110066E+03   -0.93977E-04   -0.29515E-03 21105   0.533E-01    0.359E-01
DAV:  17    -0.545481123381E+03   -0.13316E-04   -0.11477E-03 19650   0.454E-01    0.201E-01
DAV:  18    -0.545481141588E+03   -0.18207E-04   -0.39098E-04 21780   0.153E-01    0.106E-01
DAV:  19    -0.545481200314E+03   -0.58725E-04   -0.88259E-05 19590   0.131E-01    0.491E-02
DAV:  20    -0.545481205396E+03   -0.50826E-05   -0.64444E-05 17025   0.783E-02
   1 F= -.54548121E+03 E0= -.54548121E+03  d E =-.713281E-14  mag=    10.0012
  in kB     146.64733   147.05300   147.04556    -0.01963     0.16628     0.05821
  external pressure =      146.92 kB  Pullay stress =        0.00 kB

P2 at 15 GPa, as DFT relaxed it:
P1; a 6.803, b 9.504, c 10.444, α 115.5, β 92.9, γ 91.7
Sr 0.434 0.683 0.253
Sr 0.058 0.549 0.515
Mn 0.019 0.060 0.413
Mn 0.962 0.683 0.895
Ag 0.982 0.175 0.734
Ag 0.499 0.066 0.050
Ag 0.518 0.556 0.877
Ag 0.466 0.165 0.351
I 0.210 0.899 0.550
I 0.174 0.486 0.966
I 0.989 0.076 0.941
I 0.484 0.156 0.836
I 0.702 0.831 0.083
I 0.709 0.409 0.059
I 0.675 0.994 0.487
I 0.546 0.571 0.486
I 0.931 0.656 0.285
I 0.267 0.299 0.590
I 0.269 0.340 0.214
I 0.772 0.816 0.718
I 0.292 0.754 0.804
I 0.829 0.236 0.298
I 0.785 0.410 0.692
I 0.207 0.920 0.177
Sr has 10 I at 3.09–3.50 Å; Mn has 5 or 6 I at 2.64–3.17 Å; Ag has 5 or 6 I at 2.67–3.20 Å; I–I contacts of 2.83–3.21 Å.

VASP's OSZICAR for P2 at 15 GPa, and the stress from its OUTCAR, to which the script adds a correction for the finite basis (the Pulay stress):
       N       E                     dE             d eps       ncg     rms          rms(c)
DAV:   1     0.363591958613E+04    0.36359E+04   -0.11782E+05 13336   0.182E+03
DAV:   2     0.114655087943E+03   -0.35213E+04   -0.33605E+04 17084   0.845E+02
DAV:   3    -0.525831801269E+03   -0.64049E+03   -0.59714E+03 22192   0.371E+02
DAV:   4    -0.618790703870E+03   -0.92959E+02   -0.85472E+02 22240   0.143E+02
DAV:   5    -0.632370366426E+03   -0.13580E+02   -0.12759E+02 22320   0.557E+01
DAV:   6    -0.634904220117E+03   -0.25339E+01   -0.24377E+01 22456   0.214E+01    0.455E+01
DAV:   7    -0.547964484993E+03    0.86940E+02   -0.13792E+02 20040   0.120E+02    0.411E+01
DAV:   8    -0.543923610324E+03    0.40409E+01   -0.54229E+01 20792   0.145E+02    0.264E+01
DAV:   9    -0.544698211189E+03   -0.77460E+00   -0.93428E+00 21080   0.185E+01    0.206E+01
DAV:  10    -0.545462186529E+03   -0.76398E+00   -0.21914E+00 20032   0.209E+01    0.132E+01
DAV:  11    -0.545306264790E+03    0.15592E+00   -0.26844E+00 19736   0.240E+01    0.682E+00
DAV:  12    -0.545482038757E+03   -0.17577E+00   -0.10101E+00 20872   0.158E+01    0.411E+00
DAV:  13    -0.545519812876E+03   -0.37774E-01   -0.12317E-01 22040   0.302E+00    0.333E+00
DAV:  14    -0.545513806279E+03    0.60066E-02   -0.69535E-02 20352   0.578E+00    0.178E+00
DAV:  15    -0.545517399705E+03   -0.35934E-02   -0.62886E-02 21328   0.344E+00    0.669E-01
DAV:  16    -0.545514217780E+03    0.31819E-02   -0.11856E-02 20944   0.302E+00    0.304E-01
DAV:  17    -0.545514835921E+03   -0.61814E-03   -0.45440E-03 21680   0.548E-01    0.129E-01
DAV:  18    -0.545514820634E+03    0.15287E-04   -0.23892E-04 19736   0.126E-01    0.114E-01
DAV:  19    -0.545514785639E+03    0.34995E-04   -0.12989E-04 16924   0.200E-01    0.631E-02
DAV:  20    -0.545514795977E+03   -0.10338E-04   -0.10794E-04 16992   0.151E-01    0.322E-02
DAV:  21    -0.545514779746E+03    0.16231E-04   -0.25525E-05 10360   0.117E-01    0.136E-02
DAV:  22    -0.545514776899E+03    0.28468E-05   -0.16757E-05  9192   0.410E-02
   1 F= -.54551478E+03 E0= -.54551478E+03  d E =-.178596E-32  mag=    10.0001
  in kB     146.84839   147.15807   147.25273     0.12952     0.12999     0.09471
  external pressure =      147.09 kB  Pullay stress =        0.00 kB

P3 at 15 GPa, as DFT relaxed it:
P1; a 6.788, b 9.498, c 10.455, α 115.3, β 92.8, γ 91.7
Sr 0.309 0.931 0.129
Sr 0.687 0.065 0.867
Mn 0.220 0.060 0.508
Mn 0.721 0.554 0.974
Ag 0.242 0.547 0.334
Ag 0.781 0.940 0.492
Ag 0.759 0.440 0.652
Ag 0.276 0.454 0.032
I 0.248 0.463 0.553
I 0.027 0.205 0.333
I 0.433 0.866 0.582
I 0.538 0.693 0.208
I 0.049 0.790 0.304
I 0.964 0.797 0.671
I 0.547 0.135 0.420
I 0.188 0.042 0.900
I 0.805 0.961 0.104
I 0.529 0.717 0.835
I 0.913 0.379 0.091
I 0.969 0.214 0.697
I 0.478 0.314 0.794
I 0.465 0.275 0.167
I 0.064 0.624 0.903
I 0.743 0.541 0.447
Sr has 10 I at 3.08–3.44 Å; Mn has 5 I at 2.63–2.99 Å; Ag has 5 or 6 I at 2.70–3.22 Å; I–I contacts of 2.84–3.19 Å.

VASP's OSZICAR for P3 at 15 GPa, and the stress from its OUTCAR, to which the script adds a correction for the finite basis (the Pulay stress):
       N       E                     dE             d eps       ncg     rms          rms(c)
DAV:   1     0.358165163432E+04    0.35817E+04   -0.11863E+05 13600   0.182E+03
DAV:   2     0.961322522139E+02   -0.34855E+04   -0.33192E+04 16972   0.840E+02
DAV:   3    -0.529103924775E+03   -0.62524E+03   -0.58296E+03 22220   0.366E+02
DAV:   4    -0.619072207201E+03   -0.89968E+02   -0.82701E+02 22216   0.139E+02
DAV:   5    -0.632279809083E+03   -0.13208E+02   -0.12381E+02 22360   0.558E+01
DAV:   6    -0.634749688298E+03   -0.24699E+01   -0.23705E+01 22384   0.206E+01    0.455E+01
DAV:   7    -0.548182980105E+03    0.86567E+02   -0.13662E+02 19976   0.120E+02    0.416E+01
DAV:   8    -0.543985787329E+03    0.41972E+01   -0.51251E+01 20832   0.148E+02    0.264E+01
DAV:   9    -0.544409237922E+03   -0.42345E+00   -0.10548E+01 20928   0.202E+01    0.209E+01
DAV:  10    -0.545272507061E+03   -0.86327E+00   -0.15558E+00 20536   0.174E+01    0.152E+01
DAV:  11    -0.545216688317E+03    0.55819E-01   -0.31865E+00 19976   0.287E+01    0.753E+00
DAV:  12    -0.545348281280E+03   -0.13159E+00   -0.12173E+00 21184   0.150E+01    0.492E+00
DAV:  13    -0.545429803690E+03   -0.81522E-01   -0.19869E-01 21716   0.586E+00    0.364E+00
DAV:  14    -0.545449299832E+03   -0.19496E-01   -0.65187E-02 20928   0.386E+00    0.193E+00
DAV:  15    -0.545446215721E+03    0.30841E-02   -0.68876E-02 20796   0.510E+00    0.862E-01
DAV:  16    -0.545445161988E+03    0.10537E-02   -0.13289E-02 21472   0.136E+00    0.550E-01
DAV:  17    -0.545444469263E+03    0.69272E-03   -0.62750E-03 21072   0.175E+00    0.170E-01
DAV:  18    -0.545444625871E+03   -0.15661E-03   -0.14542E-03 21576   0.297E-01    0.103E-01
DAV:  19    -0.545444592826E+03    0.33045E-04   -0.87345E-05 16416   0.173E-01    0.704E-02
DAV:  20    -0.545444587731E+03    0.50956E-05   -0.81628E-05 15952   0.111E-01    0.430E-02
DAV:  21    -0.545444584328E+03    0.34030E-05   -0.34137E-05 11320   0.658E-02
   1 F= -.54544458E+03 E0= -.54544458E+03  d E =-.216850E-26  mag=    10.0008
  in kB     147.74810   148.23861   148.10555     0.09889     0.17572     0.04531
  external pressure =      148.03 kB  Pullay stress =        0.00 kB

I at 15 GPa, as DFT relaxed it:
Cmce; a 6.094, b 4.042, c 9.150, α 90.0, β 90.0, γ 90.0
I 8f 0.500 0.697 0.124
I–I contacts of 2.77–3.07 Å.

VASP's OSZICAR for I at 15 GPa, and the stress from its OUTCAR, to which the script adds a correction for the finite basis (the Pulay stress):
       N       E                     dE             d eps       ncg     rms          rms(c)
DAV:   1    -0.958013118674E+02   -0.95801E+02   -0.84696E-01  7280   0.465E+00    0.234E+00
DAV:   2    -0.958061151685E+02   -0.48033E-02   -0.40911E-02  7392   0.828E-01    0.200E+00
DAV:   3    -0.958059949511E+02    0.12022E-03   -0.92748E-04  7376   0.153E-01    0.107E+00
DAV:   4    -0.958061057902E+02   -0.11084E-03   -0.99892E-04  7136   0.168E-01    0.932E-02
DAV:   5    -0.958061047016E+02    0.10886E-05   -0.82180E-05  7336   0.374E-02    0.472E-02
DAV:   6    -0.958061071667E+02   -0.24651E-05   -0.25141E-06  7008   0.806E-03    0.365E-02
DAV:   7    -0.958061076634E+02   -0.49676E-06   -0.15628E-06  5672   0.768E-03
   1 F= -.95806108E+02 E0= -.95806020E+02  d E =-.174908E-03
  in kB     148.59651   148.16033   150.81970    -0.00000     0.00000     0.00000
  external pressure =      149.19 kB  Pullay stress =        0.00 kB

MnI2 at 15 GPa, as DFT relaxed it:
P-3m1; a 3.772, b 3.772, c 6.068, α 90.0, β 90.0, γ 120.0
Mn 1a 0.000 0.000 0.000
I 2d 0.333 0.667 0.272
Mn has 6 I at 2.73 Å.

VASP's OSZICAR for MnI2 at 15 GPa, and the stress from its OUTCAR, to which the script adds a correction for the finite basis (the Pulay stress):
       N       E                     dE             d eps       ncg     rms          rms(c)
DAV:   1     0.974618189520E+02    0.97462E+02   -0.16072E+04  5280   0.115E+03
DAV:   2    -0.691155290832E+02   -0.16658E+03   -0.15666E+03  5232   0.326E+02
DAV:   3    -0.752256089715E+02   -0.61101E+01   -0.60921E+01  5824   0.582E+01
DAV:   4    -0.752880987654E+02   -0.62490E-01   -0.62483E-01  4336   0.492E+00
DAV:   5    -0.752910134843E+02   -0.29147E-02   -0.29147E-02  5984   0.954E-01
DAV:   6    -0.752910611839E+02   -0.47700E-04   -0.47700E-04  4784   0.145E-01    0.142E+01
DAV:   7    -0.659498776646E+02    0.93412E+01   -0.90583E+00  5424   0.806E+01    0.964E+00
DAV:   8    -0.662251349140E+02   -0.27526E+00   -0.26298E-01  5776   0.129E+01    0.650E+00
DAV:   9    -0.663054170604E+02   -0.80282E-01   -0.17012E-01  5552   0.920E+00    0.351E+00
DAV:  10    -0.663145356214E+02   -0.91186E-02   -0.20159E-01  5344   0.874E+00    0.116E+00
DAV:  11    -0.663144870200E+02    0.48601E-04   -0.76719E-03  5264   0.118E+00    0.714E-01
DAV:  12    -0.663146936003E+02   -0.20658E-03   -0.10157E-03  6016   0.524E-01    0.352E-01
DAV:  13    -0.663132466829E+02    0.14469E-02   -0.32806E-03  4960   0.103E+00    0.200E-01
DAV:  14    -0.663132559141E+02   -0.92312E-05   -0.26032E-04  5904   0.197E-01    0.535E-02
DAV:  15    -0.663132492043E+02    0.67098E-05   -0.10077E-04  4784   0.256E-01    0.288E-02
DAV:  16    -0.663132307956E+02    0.18409E-04   -0.98030E-06  6096   0.577E-02    0.974E-03
DAV:  17    -0.663132219571E+02    0.88385E-05   -0.25353E-06  5184   0.352E-02    0.884E-03
DAV:  18    -0.663132206002E+02    0.13569E-05   -0.13129E-07  3264   0.564E-03    0.374E-03
DAV:  19    -0.663132194257E+02    0.11745E-05   -0.16416E-07  2912   0.907E-03    0.962E-04
DAV:  20    -0.663132190547E+02    0.37096E-06   -0.23923E-08  2832   0.232E-03
   1 F= -.66313219E+02 E0= -.66313219E+02  d E =-.303960E-11  mag=     5.0000
  in kB     143.12592   143.12592   144.67980    -0.00000    -0.00000     0.00000
  external pressure =      143.64 kB  Pullay stress =        0.00 kB

AgI at 15 GPa, as DFT relaxed it:
Pnma; a 11.107, b 3.987, c 4.026, α 90.0, β 90.0, γ 90.0
Ag 4c 0.588 0.250 0.911
I 4c 0.858 0.250 0.893
Ag has 6 I at 2.84–3.00 Å.

VASP's OSZICAR for AgI at 15 GPa, and the stress from its OUTCAR, to which the script adds a correction for the finite basis (the Pulay stress):
       N       E                     dE             d eps       ncg     rms          rms(c)
DAV:   1    -0.172662606252E+03   -0.17266E+03   -0.28923E+00  6254   0.148E+01    0.272E+00
DAV:   2    -0.172633929443E+03    0.28677E-01   -0.23464E-01  6784   0.699E+00    0.247E+00
DAV:   3    -0.172633997520E+03   -0.68077E-04   -0.31253E-02  6632   0.114E+00    0.126E+00
DAV:   4    -0.172633691489E+03    0.30603E-03   -0.73577E-03  6214   0.142E+00    0.356E-01
DAV:   5    -0.172633277731E+03    0.41376E-03   -0.24593E-03  6696   0.706E-01    0.691E-02
DAV:   6    -0.172633302642E+03   -0.24910E-04   -0.18078E-04  6476   0.982E-02    0.371E-02
DAV:   7    -0.172633328258E+03   -0.25616E-04   -0.14153E-05  4218   0.307E-02    0.152E-02
DAV:   8    -0.172633323317E+03    0.49410E-05   -0.31681E-06  2944   0.355E-02    0.432E-03
DAV:   9    -0.172633322747E+03    0.57010E-06   -0.14468E-06  2762   0.101E-02
   1 F= -.17263332E+03 E0= -.17263332E+03  d E =-.195388E-14
  in kB     147.50948   142.58272   142.90606     0.00000     0.00000     0.00000
  external pressure =      144.33 kB  Pullay stress =        0.00 kB

SrI2 at 15 GPa, as DFT relaxed it:
P-62m; a 8.279, b 8.279, c 4.305, α 90.0, β 90.0, γ 120.0
Sr 1a 0.000 0.000 0.000
Sr 2d 0.667 0.333 0.500
I 3f 0.597 0.000 0.000
I 3g 0.000 0.261 0.500
Sr has 9 I at 3.05–3.33 Å.

VASP's OSZICAR for SrI2 at 15 GPa, and the stress from its OUTCAR, to which the script adds a correction for the finite basis (the Pulay stress):
       N       E                     dE             d eps       ncg     rms          rms(c)
DAV:   1    -0.218917027659E+03   -0.21892E+03   -0.28837E+00  1300   0.833E+00    0.232E+01
DAV:   2    -0.218898454683E+03    0.18573E-01   -0.71933E-02  1472   0.134E+00    0.129E+01
DAV:   3    -0.218890137167E+03    0.83175E-02   -0.85719E-02  1444   0.128E+00    0.143E+00
DAV:   4    -0.218889386707E+03    0.75046E-03   -0.84418E-03  1440   0.434E-01    0.870E-01
DAV:   5    -0.218889357159E+03    0.29548E-04   -0.56727E-04  1720   0.110E-01    0.444E-01
DAV:   6    -0.218889242894E+03    0.11427E-03   -0.41890E-04  1476   0.936E-02    0.139E-01
DAV:   7    -0.218889246137E+03   -0.32429E-05   -0.29315E-05  1524   0.220E-02    0.552E-02
DAV:   8    -0.218889244879E+03    0.12581E-05   -0.13701E-06   964   0.593E-03
   1 F= -.21888924E+03 E0= -.21888924E+03  d E =-.422453E-35
  in kB     150.05758   150.05758   149.26773     0.00000     0.00000     0.00000
  external pressure =      149.79 kB  Pullay stress =        0.00 kB
